# A search for the voltage window for F1-1: Mg5Zn8Sn5O4F28

Its self-consistent runs, the preliminary ones and those for corrections included. Energies and band edges depend on the cutoff and k-points, and different programs and functionals share no zero
| Program | Functional | Cutoff (eV) | Cell | Å³/atom | k-points | Energy (eV) | Pressure (GPa) | Largest force (eV/Å) |
| --- | --- | --- | --- | --- | --- | --- | --- | --- |
| VASP | r2scan+rvv10 (spin) | 500 | Mg2F4 | 10.788 | 20 | −42.61829 |  | 0.0567 |
| VASP | r2scan+rvv10 | 600 | Mg2F4 | 10.663 | 16 | −42.62235 | −0.072 | 0.0026 |
| VASP | r2scan+rvv10 | 600 | Mg2F4 | 10.663 | 63 | −42.62247 | −0.071 | 0.0030 |
| VASP | r2scan+rvv10 (spin) | 500 | Sn8F16 | 18.086 | 6 | −297.78426 |  | 0.1090 |
| VASP | r2scan+rvv10 | 600 | Sn8F16 | 16.644 | 6 | −297.94433 | 0.050 | 0.0166 |
| VASP | r2scan+rvv10 | 600 | Sn8F16 | 16.644 | 20 | −297.94736 | 0.072 | 0.0182 |
| VASP | r2scan+rvv10 (spin) | 500 | Zn2F4 | 11.515 | 15 | −43.90478 |  | 0.0088 |
| VASP | r2scan+rvv10 | 600 | Zn2F4 | 11.451 | 12 | −43.88317 | −0.113 | 0.0015 |
| VASP | r2scan+rvv10 | 600 | Zn2F4 | 11.451 | 42 | −43.88317 | −0.083 | 0.0017 |
| VASP | r2scan+rvv10 (spin) | 500 | Sn2O4 | 12.091 | 15 | −83.33456 |  | 0.0493 |
| VASP | r2scan+rvv10 | 600 | Sn2O4 | 12.022 | 12 | −83.33614 | −0.017 | 0.0026 |
| VASP | r2scan+rvv10 | 600 | Sn2O4 | 12.022 | 42 | −83.34061 | 0.068 | 0.0047 |
| VASP | r2scan+rvv10 (spin) | 500 | Zn2O2 | 11.788 | 21 | −35.15906 |  | 0.0176 |
| VASP | r2scan+rvv10 | 600 | Zn2O2 | 11.757 | 10 | −35.15202 | −0.087 | 0.0009 |
| VASP | r2scan+rvv10 | 600 | Zn2O2 | 11.757 | 48 | −35.15797 | −0.015 | 0.0007 |
| VASP | r2scan+rvv10 (spin) | 500 | Mg2F4 | 10.794 | 15 | −42.63151 |  | 0.0286 |
| VASP | r2scan+rvv10 | 600 | Mg2F4 | 10.663 | 12 | −42.62252 | −0.068 | 0.0003 |
| VASP | r2scan+rvv10 | 600 | Mg2F4 | 10.663 | 42 | −42.62253 | −0.066 | 0.0005 |
| VASP | r2scan+rvv10 (spin) | 500 | Sn12O24 | 12.013 | 6 | −499.65001 |  | 0.0407 |
| VASP | r2scan+rvv10 | 600 | Sn12O24 | 11.934 | 6 | −499.66321 | 0.078 | 0.0116 |
| VASP | r2scan+rvv10 | 600 | Sn12O24 | 11.934 | 18 | −499.67825 | 0.048 | 0.0098 |
| VASP | r2scan+rvv10 (spin) | 500 | Mg2Zn2F8 | 11.004 | 12 | −86.47923 |  | 0.0660 |
| VASP | r2scan+rvv10 | 600 | Mg2Zn2F8 | 10.881 | 12 | −86.44338 | −0.093 | 0.0023 |
| VASP | r2scan+rvv10 | 600 | Mg2Zn2F8 | 10.881 | 39 | −86.44448 | −0.053 | 0.0039 |
| VASP | r2scan+rvv10 (spin) | 500 | Sn6F16 | 15.813 | 8 | −248.16873 |  | 0.0876 |
| VASP | r2scan+rvv10 | 600 | Sn6F16 | 15.011 | 6 | −248.22448 | −0.007 | 0.0153 |
| VASP | r2scan+rvv10 | 600 | Sn6F16 | 15.011 | 21 | −248.22352 | −0.073 | 0.0109 |
| VASP | r2scan+rvv10 (spin) | 500 | Sn14F32 | 17.324 | 4 | −545.99245 |  | 0.0769 |
| VASP | r2scan+rvv10 | 600 | Sn14F32 | 16.452 | 4 | −546.11126 | 0.049 | 0.0054 |
| VASP | r2scan+rvv10 | 600 | Sn14F32 | 16.452 | 13 | −546.11216 | 0.009 | 0.0048 |
| VASP | r2scan+rvv10 (spin) | 500 | Mg1Sn1F6 | 13.445 | 10 | −70.83225 |  | 0.0414 |
| VASP | r2scan+rvv10 | 600 | Mg1Sn1F6 | 12.662 | 6 | −70.84503 | 0.146 | 0.0142 |
| VASP | r2scan+rvv10 | 600 | Mg1Sn1F6 | 12.662 | 40 | −70.84671 | 0.146 | 0.0147 |
| VASP | r2scan+rvv10 (spin) | 500 | Sn4F8 | 16.429 | 10 | −149.03526 |  | 0.0919 |
| VASP | r2scan+rvv10 | 600 | Sn4F8 | 16.482 | 8 | −149.04516 | 0.054 | 0.0112 |
| VASP | r2scan+rvv10 | 600 | Sn4F8 | 16.482 | 26 | −149.04524 | −0.009 | 0.0130 |
| VASP | r2scan+rvv10 (spin) | 500 | Sn10F24 | 17.749 | 5 | −396.47476 |  | 0.0919 |
| VASP | r2scan+rvv10 | 600 | Sn10F24 | 15.685 | 5 | −396.94375 | −0.040 | 0.0098 |
| VASP | r2scan+rvv10 | 600 | Sn10F24 | 15.680 | 5 | −396.94515 | 0.002 | 0.0059 |
| VASP | r2scan+rvv10 | 600 | Sn10F24 | 15.680 | 17 | −396.94571 | 0.026 | 0.0051 |
| VASP | r2scan+rvv10 (spin) | 500 | Mg2Zn4F12 | 11.308 | 9 | −130.38952 |  | 0.0966 |
| VASP | r2scan+rvv10 | 600 | Mg2Zn4F12 | 11.188 | 6 | −130.35760 | −0.034 | 0.0022 |
| VASP | r2scan+rvv10 | 600 | Mg2Zn4F12 | 11.188 | 18 | −130.35820 | −0.025 | 0.0020 |
